# Inelastic neutron scattering: Ga2Ir3Pb3O12, polymorph S77

The nominal charges in Ga2Ir3Pb3O12 are Ga +3, Ir +4, Pb +2 and O -2.

Inelastic neutron scattering of polymorph S77: peaks of a powder's coherent one-phonon spectrum at 20 K, from the learned potential's phonons, averaged over Q from 2 to 10 1/Å
A peak is a bin, 1.29 meV wide, that stands over three combined standard errors above the dip between it and any higher one. The search starts after the first bin that lies wholly above 0.1 THz, and at most the ten highest are listed.
| Energy (meV) | THz | S (fm² per meV and atom) | Standard error of S over ten batches of directions |
| --- | --- | --- | --- |
| 5.8 | 1.40 | 0.1275 | ±0.0023 |
| 14.8 | 3.59 | 0.0703 | ±0.0008 |
| 26.5 | 6.40 | 0.0486 | ±0.0007 |
| 29.0 | 7.02 | 0.0390 | ±0.0007 |
| 32.9 | 7.96 | 0.0408 | ±0.0008 |
| 39.4 | 9.52 | 0.0454 | ±0.0009 |
| 45.8 | 11.08 | 0.0436 | ±0.0010 |
| 49.7 | 12.01 | 0.0443 | ±0.0012 |
| 65.2 | 15.76 | 0.0343 | ±0.0006 |
| 76.8 | 18.57 | 0.0316 | ±0.0005 |

Limits and warnings
The bars cover the sampling alone. Incoherent scattering, absorption, scattering by several phonons and the modes' widths are left out, as is which Q and E an instrument can reach.
With the force constants interpolated between the supercell's own wave vectors, S77 has imaginary modes down to 0.97i THz, which are left out of any sum that meets them. At q = (1/2, 1/2, 0) in the conventional cell's reciprocal axes, interpolation gives 0.97i THz, and a supercell that holds that wave vector gives 0.96i THz. So the structure may distort when cold, and values that hang on the lowest modes are unsure.
For Pb in S77 58% of the rms force isn't harmonic at 600 K, so that element's motion is rough from there.
No separate long-range electric term is added to the phonons, so the splitting of longitudinal from transverse optical modes is missing at Γ and rough near it.
Neutrons are strongly absorbed by natural Ir, and that absorption is left out.
The potential has no spins, and magnetic scattering is left out.

Wall time and hardware
The phonons, the pair distributions and the neutron spectra together, in the learned potential, for S77 (40 atoms in the cell): 76 s on one H100 and 20 CPU cores, both shared with up to five other calculations.
